# Searches of neighbouring compositions: ZrBClO3

DFT here is VASP in r²SCAN+rVV10. “The potential” is a learned interatomic potential.

Zr2Cl6O, as DFT relaxed it:
P-1; a 5.833, b 6.247, c 6.529, α 93.3, β 95.6, γ 106.4
Zr 2i 0.709 0.811 0.085
Cl 2i 0.136 0.283 0.599
Cl 2i 0.453 0.895 0.754
Cl 2i 0.718 0.474 0.864
O 1a 0.000 0.000 0.000
Zr has 4 Cl/O at 1.93–2.51 Å, and two more Cl just beyond the cut-off for this count.

The relaxation of Zr2Cl6O on the coarser k-mesh, printed by the script:
step   energy/eV  volume/Å³  force/(eV/Å)  pressure/GPa  cycles
   1  -110.57519    223.962        0.2227         1.012       9
   2  -110.57549    228.452        0.2185         0.705      11
   3  -110.58484    226.267        0.0079         0.046      11

VASP's OSZICAR for Zr2Cl6O, on the final 4×4×4 k-mesh:
       N       E                     dE             d eps       ncg     rms          rms(c)
DAV:   1    -0.110661488207E+03   -0.11066E+03   -0.31744E+00  4542   0.139E+01    0.231E+00
DAV:   2    -0.110590420052E+03    0.71068E-01   -0.14988E-01  5664   0.392E+00    0.124E+00
DAV:   3    -0.110585154368E+03    0.52657E-02   -0.70410E-02  5478   0.160E+00    0.526E-01
DAV:   4    -0.110585496621E+03   -0.34225E-03   -0.11481E-02  5720   0.111E+00    0.207E-01
DAV:   5    -0.110584898778E+03    0.59784E-03   -0.24608E-03  4934   0.656E-01    0.646E-02
DAV:   6    -0.110584886598E+03    0.12181E-04   -0.49030E-04  5064   0.123E-01    0.440E-02
DAV:   7    -0.110584862707E+03    0.23891E-04   -0.15241E-04  5496   0.131E-01    0.145E-02
DAV:   8    -0.110584862332E+03    0.37534E-06   -0.19388E-05  4904   0.455E-02
   1 F= -.11058486E+03 E0= -.11058486E+03  d E =-.466060E-39

ZrCl2O, as DFT relaxed it:
C2/m; a 11.790, b 3.976, c 8.267, α 90.0, β 113.5, γ 90.0
Zr 4i 0.814 0.500 0.399
Cl 4i 0.988 0.500 0.295
Cl 4i 0.666 0.500 0.108
O 4i 0.202 0.000 0.548
Zr has 6 Cl/O at 2.06–2.67 Å.

The relaxation of ZrCl2O on the coarser k-mesh, printed by the script:
step   energy/eV  volume/Å³  force/(eV/Å)  pressure/GPa  cycles
   1  -105.19458    176.069         0.214         1.162      11
   2  -105.19468    179.607        0.2053         0.681      11
   3  -105.20266    177.703        0.0055         0.049      13

VASP's OSZICAR for ZrCl2O, on the final 6×4×3 k-mesh:
       N       E                     dE             d eps       ncg     rms          rms(c)
DAV:   1    -0.105262846335E+03   -0.10526E+03   -0.30820E+00  5072   0.157E+01    0.226E+00
DAV:   2    -0.105210030119E+03    0.52816E-01   -0.10954E-01  5728   0.415E+00    0.110E+00
DAV:   3    -0.105202676808E+03    0.73533E-02   -0.51465E-02  5458   0.147E+00    0.403E-01
DAV:   4    -0.105202675862E+03    0.94535E-06   -0.47524E-03  5752   0.657E-01    0.165E-01
DAV:   5    -0.105202708932E+03   -0.33070E-04   -0.64065E-04  5440   0.276E-01    0.587E-02
DAV:   6    -0.105202646158E+03    0.62773E-04   -0.14438E-04  5272   0.105E-01    0.184E-02
DAV:   7    -0.105202642225E+03    0.39330E-05   -0.36099E-05  5776   0.463E-02    0.125E-02
DAV:   8    -0.105202642940E+03   -0.71430E-06   -0.19172E-06  2520   0.207E-02
   1 F= -.10520264E+03 E0= -.10520264E+03  d E =-.111762E-24

Zr2Cl2O3, as DFT relaxed it:
P21/c; a 3.936, b 11.015, c 11.697, α 90.0, β 109.7, γ 90.0
Zr 4e 0.390 0.890 0.890
Zr 4e 0.289 0.211 0.789
Cl 4e 0.824 0.986 0.324
Cl 4e 0.514 0.676 0.014
O 4e 0.146 0.146 0.146
O 4e 0.245 0.755 0.245
O 4e 0.580 0.922 0.078
Zr has 6 or 7 Cl/O at 2.04–2.73 Å.

The relaxation of Zr2Cl2O3 on the coarser k-mesh, printed by the script:
step   energy/eV  volume/Å³  force/(eV/Å)  pressure/GPa  cycles
   1  -399.16233    472.021        0.1405          1.59      11
   2  -399.19531    477.442        0.0078        -0.004      13
   3  -399.22894    477.442         0.104        -0.016       9
   4  -399.23299    477.586        0.0072        -0.025      13

VASP's OSZICAR for Zr2Cl2O3, on the final 6×2×2 k-mesh:
       N       E                     dE             d eps       ncg     rms          rms(c)
DAV:   1    -0.399661009364E+03   -0.39966E+03   -0.12086E+01  6456   0.142E+01    0.406E+00
DAV:   2    -0.399261560366E+03    0.39945E+00   -0.10887E+00  7224   0.650E+00    0.192E+00
DAV:   3    -0.399236069251E+03    0.25491E-01   -0.22077E-01  6768   0.174E+00    0.896E-01
DAV:   4    -0.399235120725E+03    0.94853E-03   -0.63532E-02  7240   0.144E+00    0.371E-01
DAV:   5    -0.399233194696E+03    0.19260E-02   -0.13638E-02  7048   0.633E-01    0.202E-01
DAV:   6    -0.399233311943E+03   -0.11725E-03   -0.23171E-03  7080   0.273E-01    0.111E-01
DAV:   7    -0.399233038139E+03    0.27380E-03   -0.13961E-03  7264   0.219E-01    0.357E-02
DAV:   8    -0.399232995206E+03    0.42933E-04   -0.16755E-04  6720   0.751E-02    0.136E-02
DAV:   9    -0.399232989601E+03    0.56045E-05   -0.16460E-05  4384   0.211E-02
   1 F= -.39923299E+03 E0= -.39923299E+03  d E =-.178534E-22

BClO, as DFT relaxed it:
P-1; a 4.324, b 9.891, c 10.862, α 66.9, β 83.2, γ 80.7
B 2i 0.772 0.735 0.151
B 2i 0.843 0.037 0.221
B 2i 0.392 0.949 0.164
B 2i 0.245 0.779 0.669
Cl 2i 0.000 0.674 0.033
Cl 2i 0.513 0.639 0.772
Cl 2i 0.176 0.366 0.678
Cl 2i 0.171 0.774 0.516
O 2i 0.553 0.853 0.108
O 2i 0.535 0.029 0.212
O 2i 0.073 0.962 0.166
O 2i 0.089 0.887 0.706
B has 3 Cl/O at 1.34–1.76 Å.

The relaxation of BClO on the coarser k-mesh, printed by the script:
step   energy/eV  volume/Å³  force/(eV/Å)  pressure/GPa  cycles
   1  -196.68996     426.31        0.1154         0.258       8
   2   -196.6901     417.83        0.1254          0.51      10
   3  -196.69919    421.001        0.0304         0.005      11

VASP's OSZICAR for BClO, on the final 6×3×3 k-mesh:
       N       E                     dE             d eps       ncg     rms          rms(c)
DAV:   1    -0.196738532103E+03   -0.19674E+03   -0.41026E+00  6675   0.137E+01    0.275E+00
DAV:   2    -0.196698072861E+03    0.40459E-01   -0.14219E-01  7856   0.260E+00    0.173E+00
DAV:   3    -0.196702059462E+03   -0.39866E-02   -0.82196E-02  7816   0.138E+00    0.406E-01
DAV:   4    -0.196700460612E+03    0.15988E-02   -0.10592E-02  8072   0.911E-01    0.105E-01
DAV:   5    -0.196700626453E+03   -0.16584E-03   -0.14675E-03  8000   0.176E-01    0.598E-02
DAV:   6    -0.196700663779E+03   -0.37325E-04   -0.17468E-04  8152   0.761E-02    0.242E-02
DAV:   7    -0.196700673620E+03   -0.98413E-05   -0.94072E-06  4920   0.329E-02    0.451E-03
DAV:   8    -0.196700673427E+03    0.19327E-06   -0.67688E-06  4056   0.201E-02
   1 F= -.19670067E+03 E0= -.19670067E+03  d E =-.127697E-12

BCl3, as DFT relaxed it:
P63/m; a 5.999, b 5.999, c 6.360, α 90.0, β 90.0, γ 120.0
B 2c 0.333 0.667 0.250
Cl 6h 0.052 0.369 0.250
B has 3 Cl at 1.74 Å.

The relaxation of BCl3 on the coarser k-mesh, printed by the script:
step  energy/eV  volume/Å³  force/(eV/Å)  pressure/GPa  cycles
   1  -58.27095    225.041        0.0067        -0.516       7
   2  -58.28757    220.568        0.0129        -0.449       9
   3  -58.31842    211.129         0.009        -0.297       8
   4  -58.33555    202.132        0.0025        -0.069       8
   5  -58.33747    197.254         0.004         0.117       9
   6  -58.33756    198.265        0.0005          0.06       9

VASP's OSZICAR for BCl3, on the final 5×5×4 k-mesh:
       N       E                     dE             d eps       ncg     rms          rms(c)
DAV:   1    -0.583378216568E+02   -0.58338E+02   -0.12847E+00  1248   0.826E+00    0.232E+00
DAV:   2    -0.583367499397E+02    0.10717E-02   -0.37590E-02  1552   0.121E+00    0.137E+00
DAV:   3    -0.583374660220E+02   -0.71608E-03   -0.91598E-03  1512   0.507E-01    0.146E-01
DAV:   4    -0.583376859461E+02   -0.21992E-03   -0.80933E-04  1640   0.150E-01    0.803E-02
DAV:   5    -0.583376973960E+02   -0.11450E-04   -0.51990E-05  1496   0.451E-02    0.307E-02
DAV:   6    -0.583377006903E+02   -0.32943E-05   -0.33371E-05  1648   0.248E-02    0.883E-03
DAV:   7    -0.583377009508E+02   -0.26047E-06   -0.27484E-06  1024   0.108E-02
   1 F= -.58337701E+02 E0= -.58337701E+02  d E =-.274560E-14

B2O3, as DFT relaxed it:
Cmc21; a 7.787, b 4.596, c 4.124, α 90.0, β 90.0, γ 90.0
B 8b 0.664 0.339 0.432
O 4a 0.000 0.750 0.502
O 8b 0.293 0.631 0.580
B has 4 O at 1.38–1.51 Å.

The relaxation of B2O3 on the coarser k-mesh, printed by the script:
step  energy/eV  volume/Å³  force/(eV/Å)  pressure/GPa  cycles
   1  -89.48263      74.31        0.0625        -0.774       8
   2  -89.48444     73.675        0.0292        -0.031       9
   3  -89.48498     73.806        0.0028         0.015       9

VASP's OSZICAR for B2O3, on the final 6×6×6 k-mesh:
       N       E                     dE             d eps       ncg     rms          rms(c)
DAV:   1    -0.894939209272E+02   -0.89494E+02   -0.18401E+00  5272   0.190E+01    0.110E+00
DAV:   2    -0.894844545689E+02    0.94664E-02   -0.88854E-02  6264   0.454E+00    0.586E-01
DAV:   3    -0.894848408209E+02   -0.38625E-03   -0.20104E-02  6680   0.136E+00    0.250E-01
DAV:   4    -0.894852429996E+02   -0.40218E-03   -0.37626E-03  6752   0.135E+00    0.137E-01
DAV:   5    -0.894849181145E+02    0.32489E-03   -0.10006E-03  6608   0.659E-01    0.170E-02
DAV:   6    -0.894849621273E+02   -0.44013E-04   -0.33806E-04  6504   0.132E-01    0.256E-02
DAV:   7    -0.894849565061E+02    0.56213E-05   -0.17008E-05  6088   0.830E-02    0.844E-03
DAV:   8    -0.894849565927E+02   -0.86625E-07   -0.44183E-06  3600   0.267E-02
   1 F= -.89484957E+02 E0= -.89484957E+02  d E =-.510757E-11

The lowest states of the two searches for ZrCl2O, in the potential:
group  atoms  Å³/atom  meV/atom
C2/m       8    22.01       0.0
C2/m       8    22.01       0.0
C2/m       8    21.43       4.7
C2/m       8    21.44       4.7
Pnma      16    21.44       5.0
Pnma      16    21.45       5.0
Cmc21     16    22.91       5.5
P21/c     16    20.70      10.1
P21/c     32    20.85      10.3
P21/c     16    21.05      10.5
P21/m      8    18.90      17.0
Cmce      16    22.14      20.5

The lowest of them:
C2/m; a 11.736, b 3.971, c 8.246, α 90.0, β 113.6, γ 90.0
Zr 4i 0.813 0.500 0.399
Cl 4i 0.988 0.500 0.296
Cl 4i 0.666 0.500 0.109
O 4i 0.201 0.000 0.547
Zr has 6 Cl/O at 2.06–2.66 Å.

The lowest states of the two searches for Zr2Cl2O3, in the potential:
group  atoms  Å³/atom  meV/atom
P21/c     28    16.86       0.0
P21/c     28    16.86       0.0
C2/c      14    16.18       4.5
C2/c      14    16.18       4.5
C2/m      14    15.78       8.3
P42/m     14    17.42      18.2
Cm        14    16.02      19.0
Cm        14    16.57      28.6
Cm        14    16.57      28.6
P1        28    16.60      29.2
Cm        14    16.45      35.0
C2/m       7    16.79      35.2

The lowest of them:
P21/c; a 3.935, b 10.953, c 11.636, α 90.0, β 109.8, γ 90.0
Zr 4e 0.610 0.889 0.111
Zr 4e 0.712 0.211 0.211
Cl 4e 0.177 0.986 0.676
Cl 4e 0.488 0.676 0.986
O 4e 0.854 0.146 0.854
O 4e 0.755 0.755 0.755
O 4e 0.417 0.922 0.922
Zr has 6 or 7 Cl/O at 2.04–2.71 Å.

The lowest states of the two searches for Zr2Cl6O, in the potential:
group  atoms  Å³/atom  meV/atom
P-1        9    24.89       0.0
P-1        9    24.89       0.0
P-1       18    25.84       6.4
C2/c      18    25.92      10.7
P-1       18    28.54      15.2
P-1       18    27.28      15.6
P-1       18    28.64      15.9
P21/c     18    25.33      17.9
P21/c     18    25.32      17.9
P1        54    25.68      19.4
P1        54    25.83      20.9
P1        27    24.98      21.3

The lowest of them:
P-1; a 5.815, b 6.220, c 6.511, α 92.9, β 95.9, γ 106.4
Zr 2i 0.709 0.810 0.086
Cl 2i 0.137 0.284 0.598
Cl 2i 0.453 0.896 0.756
Cl 2i 0.718 0.474 0.865
O 1a 0.000 0.000 0.000
Zr has 5 Cl/O at 1.92–2.65 Å, and another Cl just beyond the cut-off for this count.

The lowest states of the two searches for Zr3Cl4O4, in the potential:
group  atoms  Å³/atom  meV/atom
P1        11    18.42       0.0
C2/c      22    18.49       5.9
C2/c      22    18.49       5.9
C2/c      22    18.48       6.2
C2/c      22    18.47       6.2
C2        22    18.10       8.1
C2        22    18.10       8.1
P2/c      22    19.67      11.1
P1        22    19.86      15.2
P1        22    19.47      19.0
C2        11    19.70      41.2
P-1       22    18.42      42.8

The lowest of them:
P1; a 3.767, b 5.547, c 10.320, α 104.0, β 97.0, γ 100.4
Zr 0.608 0.953 0.001
Zr 0.919 0.443 0.826
Zr 0.083 0.621 0.175
Cl 0.822 0.380 0.591
Cl 0.208 0.797 0.410
Cl 0.513 0.285 0.229
Cl 0.298 0.053 0.772
O 0.471 0.606 0.849
O 0.613 0.760 0.152
O 0.067 0.802 0.001
O 0.918 0.304 0.001
Zr has 7 Cl/O at 2.05–2.79 Å.

The lowest states of the two searches for BClO, in the potential:
group  atoms  Å³/atom  meV/atom
P-1       24    17.76       0.0
P21       24    17.61       0.2
P1        12    17.49       4.0
P1        24    17.94       4.2
P-1       24    16.83       4.3
P-1       24    16.85       4.3
P21/c     24    17.14       5.1
P21/c     24    17.13       5.1
P1        12    18.46       5.6
P1        36    18.52       5.7
P1        18    18.87       6.3
P1        36    19.13       6.5

The lowest of them:
P1; a 4.323, b 9.919, c 10.934, α 67.5, β 83.4, γ 80.4
B 0.848 0.858 0.618
B 0.307 0.386 0.317
B 0.922 0.157 0.691
B 0.472 0.071 0.632
B 0.320 0.900 0.138
B 0.835 0.343 0.797
B 0.682 0.172 0.302
B 0.231 0.087 0.243
Cl 0.073 0.794 0.502
Cl 0.586 0.762 0.242
Cl 0.259 0.484 0.147
Cl 0.081 0.450 0.432
Cl 0.248 0.889 0.988
Cl 0.898 0.760 0.787
Cl 0.570 0.482 0.693
Cl 0.909 0.354 0.947
O 0.633 0.977 0.574
O 0.614 0.149 0.682
O 0.153 0.083 0.635
O 0.520 0.266 0.361
O 0.164 0.011 0.171
O 0.539 0.095 0.252
O 0.001 0.161 0.298
O 0.990 0.232 0.764
B has 3 Cl/O at 1.34–1.75 Å.

The lowest of them:
P-421c; a 6.824, b 6.824, c 7.363, α 90.0, β 90.0, γ 90.0
Zr 4d 0.000 0.500 0.661
Zr 2b 0.500 0.500 0.000
B 8e 0.909 0.217 0.906
O 8e 0.323 0.080 0.586
O 8e 0.437 0.727 0.451
O 8e 0.802 0.984 0.275
Zr has 8 O at 2.08–2.36 Å; B has 4 O at 1.43–1.50 Å.

The lowest of them:
P21/m; a 4.576, b 7.389, c 6.703, α 90.0, β 108.2, γ 90.0
Zr 4f 0.719 0.487 0.256
B 2e 0.213 0.250 0.129
B 2e 0.655 0.250 0.573
O 4f 0.281 0.412 0.031
O 4f 0.829 0.083 0.595
O 2e 0.505 0.750 0.667
O 2e 0.433 0.250 0.685
O 2e 0.936 0.250 0.182
Zr has 7 O at 2.07–2.22 Å; B has 4 O at 1.42–1.56 Å.

The lowest of them:
I41/a (origin choice 1); a 8.971, b 8.971, c 5.136, α 90.0, β 90.0, γ 90.0
Zr 4a 0.000 0.000 0.000
B 16f 0.906 0.662 0.821
O 16f 0.634 0.935 0.099
O 16f 0.822 0.113 0.203
Zr has 8 O at 2.16–2.24 Å; B has 4 O at 1.45–1.50 Å.

The lowest states of the two searches for Zr2BCl5O3, in the potential:
group  atoms  Å³/atom  meV/atom
P1        22    19.32       0.0
P1        22    23.08       0.9
P1        22    23.16       1.3
P1        22    22.64       1.5
P1        22    23.56       2.7
P1        11    20.47       8.1
P1        11    20.63       8.8
P-1       22    20.54       9.0
P1        22    21.42      23.5
P1        22    20.50      26.3
P1        22    21.37      28.0
P1        22    20.18      28.1

The lowest of them:
P1; a 6.512, b 7.393, c 8.989, α 90.0, β 100.8, γ 90.3
Zr 0.069 0.612 0.205
Zr 0.049 0.186 0.719
Zr 0.970 0.686 0.790
Zr 0.950 0.112 0.303
B 0.885 0.935 0.985
B 0.134 0.436 0.524
Cl 0.264 0.907 0.281
Cl 0.383 0.188 0.869
Cl 0.635 0.684 0.640
Cl 0.755 0.405 0.227
Cl 0.796 0.803 0.320
Cl 0.713 0.142 0.513
Cl 0.307 0.644 0.996
Cl 0.223 0.305 0.188
Cl 0.164 0.876 0.626
Cl 0.856 0.374 0.883
O 0.855 0.057 0.088
O 0.931 0.973 0.843
O 0.088 0.473 0.665
O 0.164 0.559 0.420
O 0.130 0.249 0.500
O 0.889 0.748 0.008
Zr has 7 Cl/O at 1.96–2.66 Å; B has 3 O at 1.33–1.40 Å.

The lowest states of the two searches for Zr2BCl3O4, in the potential:
group  atoms  Å³/atom  meV/atom
P21       20    17.57       0.0
P1        40    16.30       7.2
P1        40    16.18       7.3
P1        40    17.23       7.5
P1        40    16.39      12.2
P1        40    17.00      12.3
P-1       20    17.38      13.0
P1        20    18.10      13.3
P1        40    16.45      14.0
P1        30    17.69      17.0
P1        20    17.81      20.4
P1        20    18.51      23.1

The lowest of them:
P21; a 6.239, b 9.175, c 6.636, α 90.0, β 112.3, γ 90.0
Zr 2a 0.188 0.060 0.844
Zr 2a 0.812 0.147 0.217
B 2a 0.008 0.368 0.955
Cl 2a 0.663 0.358 0.370
Cl 2a 0.774 0.023 0.538
Cl 2a 0.230 0.179 0.505
O 2a 0.510 0.075 0.038
O 2a 0.982 0.020 0.058
O 2a 0.862 0.334 0.063
O 2a 0.119 0.269 0.886
Zr has 6 Cl/O at 1.92–2.63 Å, not counting longer bonds; B has 3 O at 1.33–1.40 Å.
